# Excerpts of the magnetic runs: Np4P3Cl7 (part 1 of 3)

The nominal charges in Np4P3Cl7 are Np +4, P -3 and Cl -1.

Starting structure, polymorph S1, as r²SCAN+rVV10 relaxed it
atoms  volume (Å³ an atom)
28     25.836

Our DFT code, linear response in r²SCAN+U, polymorph S1, in a first state, with U in = Np 4.0 eV, cell repeated 1×1×1
Crystal: 28 atoms, lattice volume = 723.400 Å³
Np (atom 20 and its equivalents): n₀ = 4.0943, χ₀ = -0.1051 eV⁻¹, χ = -0.0756 eV⁻¹, U = 3.695 eV
Np (atom 21 and its equivalents): n₀ = 4.1401, χ₀ = -0.0651 eV⁻¹, χ = -0.0538 eV⁻¹, U = 3.232 eV
Np (atom 22 and its equivalents): n₀ = 4.1405, χ₀ = -0.0651 eV⁻¹, χ = -0.0538 eV⁻¹, U = 3.227 eV
Np (atom 23 and its equivalents): n₀ = 4.1335, χ₀ = -0.0380 eV⁻¹, χ = -0.0348 eV⁻¹, U = 2.377 eV
Np (atom 24 and its equivalents): n₀ = 4.0943, χ₀ = -0.1051 eV⁻¹, χ = -0.0756 eV⁻¹, U = 3.696 eV
Np (atom 25 and its equivalents): n₀ = 4.1403, χ₀ = -0.0651 eV⁻¹, χ = -0.0538 eV⁻¹, U = 3.230 eV
Np (atom 26 and its equivalents): n₀ = 4.1402, χ₀ = -0.0651 eV⁻¹, χ = -0.0538 eV⁻¹, U = 3.229 eV
Np (atom 27 and its equivalents): n₀ = 4.1329, χ₀ = -0.0370 eV⁻¹, χ = -0.0340 eV⁻¹, U = 2.366 eV

Our DFT code, linear response in r²SCAN+U, polymorph S1, in the lowest state of the search below, with U in = Np 3.13 eV, cell repeated 1×1×1
Crystal: 28 atoms, lattice volume = 723.400 Å³
Np (atom 20 and its equivalents): n₀ = 4.1007, χ₀ = -0.1425 eV⁻¹, χ = -0.0920 eV⁻¹, U = 3.845 eV
Np (atom 21 and its equivalents): n₀ = 4.1548, χ₀ = -0.0824 eV⁻¹, χ = -0.0644 eV⁻¹, U = 3.392 eV
Np (atom 22 and its equivalents): n₀ = 4.1551, χ₀ = -0.0824 eV⁻¹, χ = -0.0644 eV⁻¹, U = 3.391 eV
Np (atom 23 and its equivalents): n₀ = 4.1462, χ₀ = -0.0429 eV⁻¹, χ = -0.0388 eV⁻¹, U = 2.497 eV
Np (atom 24 and its equivalents): n₀ = 4.1007, χ₀ = -0.1425 eV⁻¹, χ = -0.0920 eV⁻¹, U = 3.845 eV
Np (atom 25 and its equivalents): n₀ = 4.1551, χ₀ = -0.0824 eV⁻¹, χ = -0.0644 eV⁻¹, U = 3.391 eV
Np (atom 26 and its equivalents): n₀ = 4.1548, χ₀ = -0.0824 eV⁻¹, χ = -0.0644 eV⁻¹, U = 3.392 eV
Np (atom 27 and its equivalents): n₀ = 4.1462, χ₀ = -0.0429 eV⁻¹, χ = -0.0388 eV⁻¹, U = 2.497 eV



Occupation-matrix control in r²SCAN+U, polymorph S1, Np with 4 electrons: 64 of 64 starts converged, and the lowest 36 end within 1 meV an ion of each other
above lowest (eV an ion)  gap (eV)  moments (μB)
0.0000                    0.00      Np |m| 3.57 to 3.73

The routes to the ground state at that U, polymorph S1. Each is named for its start, which the run is free to leave. The fillings tried have the nominal charge's count of electrons, or one within an electron of it. Where none of them beat the state that the search began with, an element's lowest filling is that state's
route                          E (eV)         gap (eV)  moments (μB)
lowest of all                  -136350.43186  0.0       Np +3.57,+3.72,+3.72,+3.73,+3.57,+3.72,+3.72,+3.73
each element's lowest filling  -136350.43172  0.0       Np +3.57,+3.72,+3.72,+3.73,+3.57,+3.72,+3.72,+3.73
Our code's search              -136350.43173  0.0       Np +3.57,+3.72,+3.72,+3.73,+3.57,+3.72,+3.72,+3.73
U-ramping                      not converged            none

The state that goes on, after relaxation of the cell and atoms in r²SCAN+U+D4, polymorph S1
state      atoms  volume (Å³ an atom)  space group  E (eV)         gap (eV)  moments (μB)
filling 1  28     26.825               P1           -136355.16374  0.0       P -0.06,-0.05,-0.12,-0.03,-0.05,-0.13 Np +3.67,+3.73,+3.72,+3.72,+3.69,+3.73,+3.74,+3.72

The primitive cell to which the supercells and wavevectors below refer, and its spins, polymorph S1
a =   0.4837  -8.1063  -0.1570  (Å; length 8.122)
b =  -7.1270   4.4813   0.1508  (Å; length 8.420)
c =  -2.1093   3.9153 -13.4140  (Å; length 14.132)
element  fractional position   moment (μB)
Np       0.2031 0.4445 0.9423  +3.67
Np       0.8652 0.0521 0.1593  +3.73
Np       0.6849 0.0121 0.8364  +3.72
Np       0.6392 0.8215 0.4743  +3.72
Np       0.7741 0.5738 0.0481  +3.69
Np       0.3238 0.9832 0.1729  +3.73
Np       0.1437 0.9508 0.8355  +3.74
Np       0.3678 0.1759 0.5270  +3.72







No Monte Carlo for polymorph S1, as the fit doesn't determine the couplings: it misses an order that is left out by over two fifths of the rms energy
range of the orders' energies, a spin, over k_B (K): 63.8

The lowest order after its own relaxation in r²SCAN+U+D4, polymorph S1
state         atoms  volume (Å³ an atom)  space group  E (eV)         gap (eV)  moments (μB)
lowest order  28     26.825               P1           -136355.16745  0.0       P -0.04,-0.05,-0.12,-0.01,-0.03,-0.11 Np +3.67,+3.73,+3.73,+3.72,+3.68,-3.74,+3.74,+3.72



Our DFT code, the run with spin–orbit coupling, polymorph S1. Fully relativistic potentials give this energy a zero of its own.
  R²SCAN+U gives a shell that isn't half full too little orbital moment, in an f shell by several times, so its orbital and total
  moments here are unreliable
Magnetization: |M| = 22.7932 μB,  M = (+22.7932, -0.0243, +0.0078) μB
E sigma→0 (E₀):  -136114.966546 eV
E sigma→0 (E₀):  -136114.966548 eV
--- Hubbard shell moments (per corrected site; Tr N in electrons; μ in μ_B) ---
  shell 0 (Np): Tr N=4.0923  μ_S=(+3.7423, +0.0009, +0.0045)  μ_L=(-1.4315, -0.0077, -0.0410)  μ=(+2.3109, -0.0068, -0.0365)
  shell 1 (Np): Tr N=4.1424  μ_S=(+3.8124, -0.0008, +0.0003)  μ_L=(-1.3942, +0.0028, -0.0065)  μ=(+2.4182, +0.0020, -0.0062)
  shell 2 (Np): Tr N=4.1364  μ_S=(+3.8061, -0.0007, +0.0007)  μ_L=(-1.4037, +0.0036, -0.0043)  μ=(+2.4024, +0.0029, -0.0037)
  shell 3 (Np): Tr N=4.1363  μ_S=(+3.8333, -0.0018, +0.0009)  μ_L=(-1.4073, +0.0103, -0.0048)  μ=(+2.4260, +0.0085, -0.0039)
  shell 4 (Np): Tr N=4.1085  μ_S=(+3.7621, -0.0014, +0.0002)  μ_L=(-1.4036, -0.0098, +0.0017)  μ=(+2.3585, -0.0112, +0.0019)
  (the other shells' lines are left out)

On the structure relaxed in HSE06+D4, polymorph S1 (28 atoms, P1, 25.23 Å³ an atom). The gaps are between the points of a coarse k-mesh, and so are upper limits
method and order          E (eV)         gap (eV)  net moment (μB)  moments (μB)
HSE06+D4, lowest order    -136225.68444  0.0       23.5             Np +3.53,+3.66,+3.66,+3.68,+3.53,-3.66,+3.68,+3.68
HSE06+D4, parallel spins  -136225.66964  0.0       31.5             P -0.05,-0.04,-0.09,-0.02,-0.03,-0.10 Np +3.54,+3.66,+3.65,+3.69,+3.54,+3.66,+3.67,+3.69


Starting structure, polymorph S2, whose run in r²SCAN+rVV10 took no ionic step
atoms  volume (Å³ an atom)
42     32.298

Our DFT code, linear response in r²SCAN+U, polymorph S2, in a first state, with U in = Np 4.0 eV, cell repeated 2×1×1
The response gave no U.

Mean energy of the shell's filled levels (eV), polymorph S2, and the U at which r²SCAN+U meets HSE06: U in + (HSE06 − at U in) / (at U in + 1 − at U in)
element  measured from                       HSE06  at U in  at U in + 1  U (eV)
Np       the mean of the filled Cl p levels  2.893  1.231    0.728        0.69

Our DFT code, linear response in r²SCAN+U, polymorph S2, in the lowest state of the search below, with U in = Np 0.69 eV, cell repeated 2×1×1
The response gave no U.

Mean energy of the shell's filled levels (eV), polymorph S2, and the U at which r²SCAN+U meets HSE06: U in + (HSE06 − at U in) / (at U in + 1 − at U in)
element  measured from                       HSE06  at U in  at U in + 1  U (eV)
Np       the mean of the filled Cl p levels  2.884  2.877    2.373        0.68

U by element, polymorph S2. The U used comes from the state before the last search, as the mean over that element's sites, and the last column is how far it moves when recalculated in that search's lowest state
element  U used (eV)  from              change (eV)
Np       0.69         matched to HSE06  -0.01

Occupation-matrix control in r²SCAN+U, polymorph S2, Np with 4 electrons: 64 of 64 starts converged (its two orbital bases give 63 distinct high-spin fillings), and the lowest 10 are listed
start                                    above lowest (eV an ion)  gap (eV)  moments (μB)
↑ xz2 xyz x(x2-3y2) y(3x2-y2), ↓ none    0.0000                    0.00      Np |m| 3.47 to 3.69
↑ z3 yz2 x(x2-3y2) y(3x2-y2), ↓ none     0.0016                    0.00      Np |m| 3.48 to 3.69
↑ x3 z3 x(y2-z2) y(z2-x2), ↓ none        0.0025                    0.04      Np |m| 3.45 to 3.69
↑ y3 x(y2-z2) y(z2-x2) z(x2-y2), ↓ none  0.0028                    0.00      Np |m| 3.47 to 3.69
↑ z3 xz2 yz2 xyz, ↓ none                 0.0029                    0.00      Np |m| 3.44 to 3.69
↑ x3 y3 y(z2-x2) z(x2-y2), ↓ none        0.0029                    0.00      Np |m| 3.44 to 3.69
↑ x3 x(y2-z2) y(z2-x2) xyz, ↓ none       0.0041                    0.00      Np |m| 3.48 to 3.69
↑ yz2 xyz x(x2-3y2) y(3x2-y2), ↓ none    0.0055                    0.00      Np |m| 3.49 to 3.69
↑ z3 xz2 yz2 y(3x2-y2), ↓ none           0.0073                    0.00      Np |m| 3.50 to 3.69
↑ xz2 yz2 xyz x(x2-3y2), ↓ none          0.0076                    0.00      Np |m| 3.47 to 3.69
many of these starts ended with some spins reversed, so this ranking mixes fillings with spin orders

Our DFT code, U-ramping in r²SCAN+U, polymorph S2 (some columns)
ramp step   1: up U = 0.0000 eV  F+E_penalty+E_count = -204529.17863103 eV  (n_scf = 61, accepted)
ramp step   2: up U = 0.2500 eV  F+E_penalty+E_count = -204528.34701233 eV  (n_scf = 18, rejected: om_jump)
ramp step   3: up U = 0.1250 eV  F+E_penalty+E_count = -204528.75478433 eV  (n_scf = 16, rejected: om_jump)
ramp step   4: up U = 0.0625 eV  F+E_penalty+E_count = -204528.96458268 eV  (n_scf = 14, rejected: om_jump)
ramp step   5: up U = 0.0312 eV  F+E_penalty+E_count = -204529.07106235 eV  (n_scf = 16, accepted)
ramp step   6: up U = 0.0625 eV  F+E_penalty+E_count = -204528.96458268 eV  (n_scf = 14, accepted)
ramp step   7: up U = 0.1250 eV  F+E_penalty+E_count = -204528.75478433 eV  (n_scf = 15, rejected: om_jump)
ramp step   8: up U = 0.0938 eV  F+E_penalty+E_count = -204528.85916744 eV  (n_scf = 13, accepted)
ramp step   9: up U = 0.1250 eV  F+E_penalty+E_count = -204528.75478433 eV  (n_scf = 12, accepted)
ramp step  10: up U = 0.1875 eV  F+E_penalty+E_count = -204528.54899386 eV  (n_scf = 14, accepted)
ramp step  11: up U = 0.2500 eV  F+E_penalty+E_count = -204528.34701233 eV  (n_scf = 14, accepted)
ramp step  12: up U = 0.3750 eV  F+E_penalty+E_count = -204527.95399615 eV  (n_scf = 13, accepted)
ramp step  13: up U = 0.5000 eV  F+E_penalty+E_count = -204527.57538050 eV  (n_scf = 19, rejected: om_jump)
ramp step  14: up U = 0.4375 eV  F+E_penalty+E_count = -204527.76293112 eV  (n_scf = 14, rejected: om_jump)
(the later steps, up to the full U, are left out; the next table has where the ramp ended)

The routes to the ground state at that U, polymorph S2. Each is named for its start, which the run is free to leave. The fillings tried have the nominal charge's count of electrons, or one within an electron of it. Where none of them beat the state that the search began with, an element's lowest filling is that state's
route                          E (eV)         gap (eV)  moments (μB)
lowest of all                  -204528.99631  0.0       Np |m| 3.47 to 3.69
each element's lowest filling  -204527.79066  0.0       Np |m| 0.36 to 3.69
Our code's search              -204526.79352  0.0       Np |m| 0.02 to 3.69
U-ramping                      -204527.01145  0.026     Np |m| 1.88 to 3.60

Unlike fillings after relaxation of the cell and atoms in r²SCAN+U+D4, polymorph S2. The spin orders are calculated on filling 1
state      atoms  volume (Å³ an atom)  space group  E (eV)         gap (eV)  moments (μB)
filling 1  42     29.155               P1           -204536.02945  0.714     Np |m| 3.60 to 3.72
filling 2  42     28.952               P1           -204533.87381  0.62      Np |m| 0.10 to 3.71
filling 3  42     29.043               P1           -204533.38034  0.641     Np |m| 0.02 to 3.70

The same in HSE06+D4, polymorph S2
state      E (eV)         gap (eV)  moments (μB)
filling 1  -204337.51017  1.201     Np |m| 3.62 to 3.72
filling 2  -204336.18179  0.977     Np |m| 0.08 to 3.72
filling 3  -204334.72036  1.164     Np |m| 0.01 to 3.71

The primitive cell to which the supercells and wavevectors below refer, and its spins, polymorph S2
a =   4.0137   0.0205  -0.0483  (Å; length 4.014)
b =  -0.0068  12.5914   0.4760  (Å; length 12.600)
c =  -1.7612  -3.1177  24.1326  (Å; length 24.397)
element  fractional position   moment (μB)
Np       0.1194 0.6101 0.1790  +3.67
Np       0.1704 0.9438 0.2266  +3.62
Np       0.1967 0.7264 0.3346  +3.62
Np       0.0826 0.8341 0.0689  +3.62
Np       0.8118 0.0129 0.5311  +3.63
Np       0.8158 0.3004 0.6242  +3.70
Np       0.8976 0.0150 0.6937  +3.60
Np       0.2507 0.2873 0.4447  +3.72
Np       0.4131 0.2718 0.8158  +3.69
Np       0.4994 0.5558 0.9101  +3.64
Np       0.0353 0.2795 0.9952  +3.71
Np       0.4183 0.5591 0.7481  +3.60


The order that is called the lowest from here on, polymorph S2
uduuududduud in 100/010/001


Our DFT code, HSE06, polymorph S2, the lowest order, run in supercell 100/010/001
Crystal: 42 atoms, lattice volume = 1224.500 Å³
Magnetization: 8.0000 μB (190.0000 up, 182.0000 down)
Absolute magnetization: 49.7643 μB (∫|ρ↑−ρ↓|, with the PAW one-centre terms)
E sigma→0 (E₀):  -204323.598105 eV

Our DFT code, HSE06, polymorph S2, a rival (udduudduduud in 100/010/001), run in supercell 100/010/001
Crystal: 42 atoms, lattice volume = 1224.500 Å³
Magnetization: 0.0000 μB (186.0000 up, 186.0000 down)
Absolute magnetization: 49.7658 μB (∫|ρ↑−ρ↓|, with the PAW one-centre terms)
E sigma→0 (E₀):  -204323.601612 eV


Classical Monte Carlo on the fitted couplings, without anisotropy, polymorph S2. Those that aren't determined keep the damped fit's own values. The order parameter m is the root of the spins' share in their strongest wavevector, and the other columns are the largest cell's. χ is from the net moment's mean square with nothing subtracted, so in a cell with a net moment it grows with the cell
T (K)  m, 384 spins  m, 1152 spins  m, 2592 spins  C (k_B a spin)  χ (μB/T a spin)  net moment / saturation  wavevector
1.48   0.684         0.715          0.736          1.02            0.629            0.010                    0.5 0.5 0
1.96   0.665         0.623          0.661          0.81            0.807            0.013                    0.5 0.5 0
2.42   0.606         0.488          0.625          1.01            0.598            0.013                    0.5 0.5 0
3.21   0.598         0.572          0.514          0.95            0.554            0.014                    0.5 0.5 0
4.27   0.522         0.442          0.372          1.25            0.584            0.017                    0.5 0.333 0
5.28   0.527         0.413          0.369          1.36            0.626            0.019                    0.5 0.333 0
7      0.477         0.397          0.315          1.29            0.552            0.021                    0.5 0.333 0.5
9.29   0.423         0.353          0.282          1.15            0.369            0.019                    0.5 0.333 0
11.5   0.387         0.304          0.238          1.09            0.284            0.019                    0.5 0.333 0

Peaks in that Monte Carlo, polymorph S2
spins  peak of m's variance (K)  maximum of smoothed C (K)  its height (k_B a spin)
384    1.93                      6.08                       1.28
1152   2.02                      6.52                       1.28
2592   4.61                      5.66                       1.26
peak of m's variance for 8 sets of couplings drawn from the fit's errors, each cooled through half as many temperatures, 384 spins (K): 2.75, 2.48, 4.15, 2.04, 2.38, 1.74, 2.26, 3.58
their standard deviation (K): 0.81
m at the lowest temperature (1.48 K), from the smallest cell to the largest: 0.684, 0.715, 0.736
the largest cell's strongest wavevector at the 18 temperatures below the peak: 0.5 0.5 0 at 16; 0.5 0.333 0 at 1; 0.5 0.5 0.5 at 1
its highest m there: 0.736

The lowest order after its own relaxation in r²SCAN+U+D4, polymorph S2
state         atoms  volume (Å³ an atom)  space group  E (eV)         gap (eV)  moments (μB)
lowest order  42     29.101               P1           -204536.07547  0.663     Np |m| 3.60 to 3.71



Our DFT code, the run with spin–orbit coupling, polymorph S2. Fully relativistic potentials give this energy a zero of its own.
  R²SCAN+U gives a shell that isn't half full too little orbital moment, in an f shell by several times, so its orbital and total
  moments here are unreliable
Magnetization: |M| = 7.7562 μB,  M = (+7.7562, -0.0083, -0.0057) μB
E sigma→0 (E₀):  -204176.249875 eV
E sigma→0 (E₀):  -204176.249909 eV
--- Hubbard shell moments (per corrected site; Tr N in electrons; μ in μ_B) ---
  shell 0 (Np): Tr N=4.1630  μ_S=(+3.7445, -0.0018, -0.0035)  μ_L=(-1.4009, +0.0146, +0.0138)  μ=(+2.3436, +0.0128, +0.0102)
  shell 1 (Np): Tr N=4.1746  μ_S=(-3.7247, -0.0026, +0.0052)  μ_L=(+1.3728, +0.0152, -0.0166)  μ=(-2.3520, +0.0125, -0.0115)
  shell 2 (Np): Tr N=4.1749  μ_S=(+3.7439, -0.0009, +0.0036)  μ_L=(-1.4483, +0.0031, -0.0025)  μ=(+2.2956, +0.0022, +0.0011)
  shell 3 (Np): Tr N=4.1738  μ_S=(+3.7373, +0.0051, +0.0032)  μ_L=(-1.4106, -0.0181, -0.0050)  μ=(+2.3267, -0.0130, -0.0018)
  shell 4 (Np): Tr N=4.1846  μ_S=(+3.7388, -0.0048, +0.0030)  μ_L=(-1.3845, +0.0261, +0.0007)  μ=(+2.3543, +0.0214, +0.0037)
  (the other shells' lines are left out)

Our DFT code, high-frequency dielectric tensor by linear response in HSE06, polymorph S2, and the hybrid's share of exact exchange
  6.762    0.024   -0.066
  0.023    3.475    0.188
 -0.066    0.188    4.597
3 / trace = 3 / 14.833 = 0.202
Our DFT code warned that the k-mesh looks too coarse for this response.


The lowest order's own cell after that relaxation, and its moments over 0.3 μB, polymorph S2
a =   4.0245   0.0220  -0.0514  (Å; length 4.025)
b =  -0.0023  12.5433   0.4856  (Å; length 12.553)
c =  -1.7876  -3.0835  24.0103  (Å; length 24.273)
element  fractional position   moment (μB)
Np       0.1162 0.6082 0.1797  +3.70
Np       0.1787 0.9461 0.2268  -3.65
Np       0.1954 0.7279 0.3361  +3.64
Np       0.0847 0.8345 0.0689  +3.65
Np       0.8095 0.0114 0.5302  +3.67
Np       0.8081 0.3013 0.6236  -3.74
Np       0.8955 0.0130 0.6934  +3.64
Np       0.2501 0.2870 0.4428  -3.73
Np       0.4106 0.2709 0.8156  -3.73
Np       0.5009 0.5566 0.9104  +3.67
Np       0.0421 0.2791 0.9963  +3.72
Np       0.4169 0.5604 0.7476  -3.64

Starting structure, polymorph S21, from a relaxation in r²SCAN+rVV10 that didn't meet its tolerances
atoms  volume (Å³ an atom)
42     25.497

Our DFT code, linear response in r²SCAN+U, polymorph S21, in a first state, with U in = Np 4.0 eV, cell repeated 2×1×1
Crystal: 84 atoms, lattice volume = 2141.769 Å³
The response gave no U.

Mean energy of the shell's filled levels (eV), polymorph S21, and the U at which r²SCAN+U meets HSE06: U in + (HSE06 − at U in) / (at U in + 1 − at U in)
element  measured from                       HSE06  at U in  at U in + 1  U (eV)
Np       the mean of the filled Cl p levels  2.986  1.302    0.786        0.73

Our DFT code, linear response in r²SCAN+U, polymorph S21, in the lowest state of the search below, with U in = Np 0.73 eV, cell repeated 2×1×1
Crystal: 84 atoms, lattice volume = 2141.769 Å³
The response gave no U.

Mean energy of the shell's filled levels (eV), polymorph S21, and the U at which r²SCAN+U meets HSE06: U in + (HSE06 − at U in) / (at U in + 1 − at U in)
element  measured from                       HSE06  at U in  at U in + 1  U (eV)
Np       the mean of the filled Cl p levels  2.986  2.977    2.467        0.71

U by element, polymorph S21. The U used comes from the state before the last search, as the mean over that element's sites, and the last column is how far it moves when recalculated in that search's lowest state
element  U used (eV)  from              change (eV)
Np       0.73         matched to HSE06  -0.02

Occupation-matrix control in r²SCAN+U, polymorph S21, Np with 4 electrons: 64 of 64 starts converged (its two orbital bases give 63 distinct high-spin fillings), and the lowest 10 are listed
start                                  above lowest (eV an ion)  gap (eV)  moments (μB)
↑ xz2 yz2 xyz x(x2-3y2), ↓ none        0.0000                    0.05      Np |m| 3.55 to 3.71
↑ z3 x(y2-z2) y(z2-x2) xyz, ↓ none     0.0002                    0.05      Np |m| 3.55 to 3.71
↑ y3 z3 x(y2-z2) xyz, ↓ none           0.0016                    0.06      Np |m| 3.55 to 3.70
↑ x3 x(y2-z2) y(z2-x2) xyz, ↓ none     0.0020                    0.04      Np |m| 3.55 to 3.71
↑ z3 xz2 x(x2-3y2) y(3x2-y2), ↓ none   0.0020                    0.04      Np |m| 3.55 to 3.71
↑ y3 x(y2-z2) z(x2-y2) xyz, ↓ none     0.0024                    0.05      Np |m| 3.55 to 3.71
↑ x3 z3 x(y2-z2) xyz, ↓ none           0.0028                    0.06      Np |m| 3.57 to 3.71
↑ z3 xz2 z(x2-y2) xyz, ↓ none          0.0033                    0.06      Np |m| 3.56 to 3.71
↑ xz2 xyz x(x2-3y2) y(3x2-y2), ↓ none  0.0036                    0.04      Np |m| 3.56 to 3.71
↑ y3 x(y2-z2) y(z2-x2) xyz, ↓ none     0.0045                    0.05      Np |m| 3.56 to 3.71
many of these starts ended with some spins reversed, so this ranking mixes fillings with spin orders

The routes to the ground state at that U, polymorph S21. Each is named for its start, which the run is free to leave. The fillings tried have the nominal charge's count of electrons, or one within an electron of it. Where none of them beat the state that the search began with, an element's lowest filling is that state's
route                          E (eV)         gap (eV)  moments (μB)
lowest of all                  -204530.73294  0.046     Np |m| 3.55 to 3.71
each element's lowest filling  -204530.39777  0.051     Np |m| 3.57 to 3.72
Our code's search              -204527.41748  0.029     Np |m| 0.00 to 3.70
U-ramping                      not converged            none

Unlike fillings after relaxation of the cell and atoms in r²SCAN+U+D4, polymorph S21. The spin orders are calculated on filling 2
state      atoms  volume (Å³ an atom)  space group  E (eV)         gap (eV)  moments (μB)
filling 1  42     26.157               P1           -204534.34326  0.037     Np |m| 0.09 to 3.71
filling 2  42     26.327               P1           -204534.5963   0.369     Np |m| 1.87 to 3.70
filling 3  42     25.973               P1           -204531.99228  0.281     Np |m| 0.02 to 3.69

The same in HSE06+D4, polymorph S21
state      E (eV)         gap (eV)  moments (μB)
filling 2  -204338.32201  0.874     Np |m| 3.60 to 3.72
filling 1  -204336.9396   0.731     Np |m| 0.07 to 3.72
filling 3  -204338.12814  0.0       Np |m| 3.54 to 3.72

The primitive cell to which the supercells and wavevectors below refer, and its spins, polymorph S21
a =   4.0251  -0.0441  -0.0118  (Å; length 4.025)
b =   1.9925  10.3894   0.1974  (Å; length 10.581)
c =   2.1120  -0.1704  26.3776  (Å; length 26.463)
element  fractional position   moment (μB)
Np       0.8263 0.5854 0.1566  +3.67
Np       0.9519 0.2705 0.2610  +3.63
Np       0.7230 0.6339 0.3043  +3.61
Np       0.0452 0.2130 0.1142  +3.61
Np       0.1489 0.5391 0.5184  -1.91
Np       0.2263 0.3193 0.6459  +3.70
Np       0.9988 0.7060 0.6501  +3.60
Np       0.8676 0.1344 0.4965  -1.87
Np       0.4943 0.5518 0.7988  +3.70
Np       0.5644 0.3390 0.9290  +3.67
Np       0.8473 0.7572 0.9459  +3.71
Np       0.7202 0.1662 0.7955  +3.59
An atom of Np ended this relaxation with a far smaller moment than the search's lowest state has, so this is probably an excited state, and what is calculated from it is unreliable



Orders of polymorph S21 that are left out of that ranking and of the fit
supercell    spins                     above parallel (meV a primitive cell)  why
100/010/001  uuuuddduuudu              -271.687                               A shell's filling changed, in it or in its cell's parallel start.
100/010/001  udduuududddd              -615.251                               A shell's filling changed, in it or in its cell's parallel start.
100/010/001  uuduuududddu              -612.455                               A shell's filling changed, in it or in its cell's parallel start.
100/010/001  ududduuududd              -322.481                               A shell's filling changed, in it or in its cell's parallel start.
100/010/001  uddudduudddu              -621.649                               A shell's filling changed, in it or in its cell's parallel start.
100/010/001  uuduuduuuduu              -308.755                               A shell's filling changed, in it or in its cell's parallel start.
200/010/001  uududududdduddudududduud  -106.923                               A shell's filling changed, in it or in its cell's parallel start.
100/010/001  uuduududdudd              -306.464                               A shell's filling changed, in it or in its cell's parallel start.
100/010/001  uudduuduudud              -309.878                               A shell's filling changed, in it or in its cell's parallel start.
100/010/001  uddududduudd              -316.714                               A shell's filling changed, in it or in its cell's parallel start.
100/010/001  uuddduuududd              -318.156                               A shell's filling changed, in it or in its cell's parallel start.
200/010/001  uduuudududuududududddudd  -415.748                               A shell's filling changed, in it or in its cell's parallel start.
100/010/001  uddduuudddud              -272.831                               A shell's filling changed, in it or in its cell's parallel start.
100/010/001  uuddduududdu              -313.875                               A shell's filling changed, in it or in its cell's parallel start.
200/010/001  uududduddududduduuduuuud  -570.703                               A shell's filling changed, in it or in its cell's parallel start.
100/010/001  uuuuuduuuddu              -298.852                               A shell's filling changed, in it or in its cell's parallel start.
100/010/001  udduduuudddd              -311.653                               A shell's filling changed, in it or in its cell's parallel start.
200/010/001  uududududdduddudududuuud  -259.537                               A shell's filling changed, in it or in its cell's parallel start.
101/011/002  uudddudddududduuuduuudud  37.972                                 It lies far off the others' fit, as when an f shell's orbitals turn.
101/011/002  dduuduuuduuddduuuddduddu  -295.301                               A shell's filling changed, in it or in its cell's parallel start.
100/010/001  uudduuudddud              -588.923                               A shell's filling changed, in it or in its cell's parallel start.


Our DFT code, HSE06, polymorph S21, the lowest order, run in supercell 100/010/001
Crystal: 42 atoms, lattice volume = 1105.754 Å³
Magnetization: 0.0000 μB (186.0000 up, 186.0000 down)
Absolute magnetization: 49.6750 μB (∫|ρ↑−ρ↓|, with the PAW one-centre terms)
E sigma→0 (E₀):  -204323.464095 eV

Our DFT code, HSE06, polymorph S21, a rival (uudduudduudd in 100/010/001), run in supercell 100/010/001
Crystal: 42 atoms, lattice volume = 1105.754 Å³
Magnetization: 0.0000 μB (186.0000 up, 186.0000 down)
Absolute magnetization: 49.6664 μB (∫|ρ↑−ρ↓|, with the PAW one-centre terms)
E sigma→0 (E₀):  -204323.462849 eV




The lowest order after its own relaxation in r²SCAN+U+D4, polymorph S21
state         atoms  volume (Å³ an atom)  space group  E (eV)         gap (eV)  moments (μB)
lowest order  42     26.212               P1           -204536.60738  0.357     Np |m| 3.59 to 3.71



Our DFT code, the run with spin–orbit coupling, polymorph S21. Fully relativistic potentials give this energy a zero of its own.
  R²SCAN+U gives a shell that isn't half full too little orbital moment, in an f shell by several times, so its orbital and total
  moments here are unreliable
Magnetization: |M| = 0.0122 μB,  M = (+0.0094, +0.0061, +0.0048) μB
E sigma→0 (E₀):  -204176.338072 eV
E sigma→0 (E₀):  -204176.338099 eV
--- Hubbard shell moments (per corrected site; Tr N in electrons; μ in μ_B) ---
  shell 0 (Np): Tr N=4.1678  μ_S=(+3.7424, +0.0002, -0.0026)  μ_L=(-1.4103, -0.0136, +0.0184)  μ=(+2.3321, -0.0134, +0.0158)
  shell 1 (Np): Tr N=4.1730  μ_S=(+3.7289, -0.0037, -0.0040)  μ_L=(-1.3730, +0.0191, +0.0115)  μ=(+2.3559, +0.0153, +0.0075)
  shell 2 (Np): Tr N=4.1784  μ_S=(-3.7440, -0.0014, -0.0006)  μ_L=(+1.4469, +0.0025, +0.0013)  μ=(-2.2971, +0.0011, +0.0007)
  shell 3 (Np): Tr N=4.1715  μ_S=(-3.7305, +0.0026, -0.0046)  μ_L=(+1.4150, -0.0142, +0.0072)  μ=(-2.3155, -0.0116, +0.0026)
  shell 4 (Np): Tr N=4.1824  μ_S=(-3.7485, +0.0069, +0.0004)  μ_L=(+1.3864, -0.0240, +0.0066)  μ=(-2.3622, -0.0172, +0.0069)
  (the other shells' lines are left out)

Our DFT code, high-frequency dielectric tensor by linear response in HSE06, polymorph S21, and the hybrid's share of exact exchange
  7.355   -0.193   -0.016
 -0.193    4.373    0.223
 -0.017    0.222    4.892
3 / trace = 3 / 16.620 = 0.181
Our DFT code warned that the k-mesh looks too coarse for this response.
